# The removal of an element for S134: LiPa2Cr6CuO24

Its self-consistent runs, the preliminary ones and those for corrections included. Energies and band edges depend on the cutoff and k-points, and different programs and functionals share no zero
| Program | Functional | Cutoff (eV) | Cell | Å³/atom | k-points | Energy (eV) | Pressure (GPa) | Largest force (eV/Å) |
| --- | --- | --- | --- | --- | --- | --- | --- | --- |
| VASP | r2scan+rvv10 (spin) | 500 | Cu1Cr6Pa2O24 | 16.166 | 7 | −470.42553 |  | 0.4739 |
| VASP | r2scan+rvv10 (spin) | 600 | Cu1Cr6Pa2O24 | 13.579 | 7 | −471.54904 | 0.219 | 0.3144 |
| VASP | r2scan+rvv10 (spin) | 600 | Cu1Cr6Pa2O24 | 13.573 | 7 | −471.57951 | −0.030 | 0.0195 |
| VASP | r2scan+rvv10 (spin) | 500 | Cu1Cr6Pa2O24 | 13.586 | 7 | −471.01023 |  | 1.5157 |
| VASP | r2scan+rvv10 (spin) | 600 | Cu1Cr6Pa2O24 | 13.587 | 7 | −471.57935 | −0.023 | 0.0341 |
| VASP | r2scan+rvv10 | 500 | Cu1Cr6Pa2O24 | 13.573 | 7 | −471.06325 |  | 0.2718 |
| VASP | r2scan+rvv10 (spin) | 500 | Cu1Cr6Pa2O24 | 13.573 | 7 | −471.45432 |  | 0.0374 |
| VASP | r2scan+rvv10 (spin) | 600 | Cu1Cr6Pa2O24 | 13.573 | 28 | −471.58036 | 0.189 | 0.0178 |
| VASP | r2scan+rvv10 | 600 | Cu1Cr6Pa2O24 | 13.545 | 7 | −471.19591 | −0.027 | 0.0084 |
| VASP | r2scan+rvv10 | 600 | Cu1Cr6Pa2O24 | 13.536 | 28 | −471.19689 | 0.044 | 0.0093 |
| VASP | r2scan+rvv10 | 600 | Cu1Cr6Pa2O24 | 13.536 | 62 | −471.19694 | −0.074 | 0.0100 |
| VASP | r2scan+rvv10 (spin) | 500 | O8 | 12.975 | 12 | −45.84282 |  | 0.6843 |
| VASP | r2scan+rvv10 (spin) | 600 | O8 | 16.454 | 12 | −46.56325 | 0.070 | 0.0352 |
| VASP | r2scan+rvv10 (spin) | 600 | O8 | 16.393 | 9 | −46.56359 | 0.007 | 0.0042 |
| VASP | r2scan+rvv10 | 500 | O8 | 16.393 | 9 | −40.87265 |  | 0.2181 |
| VASP | r2scan+rvv10 (spin) | 500 | O8 | 16.393 | 9 | −46.54343 |  | 0.1065 |
| VASP | r2scan+rvv10 (spin) | 500 | O8 | 16.393 | 9 | −46.54144 |  | 0.0978 |
| VASP | r2scan+rvv10 (spin) | 500 | O16 | 16.393 | 9 | −93.06972 |  | 0.0945 |
| VASP | r2scan+rvv10 (spin) | 500 | O16 | 16.393 | 10 | −93.08538 |  | 0.0902 |
| VASP | r2scan+rvv10 (spin) | 600 | O8 | 16.393 | 26 | −46.56325 | −0.108 | 0.0045 |
| VASP | r2scan+rvv10 (spin) | 500 | O8 | 12.975 | 24 | −45.84319 |  | 0.6848 |
| VASP | r2scan+rvv10 (spin) | 500 | O8 | 12.975 | 24 | −46.15198 |  | 0.6853 |
| VASP | r2scan+rvv10 (spin) | 500 | O16 | 12.975 | 22 | −92.15458 |  | 0.7489 |
| VASP | r2scan+rvv10 (spin) | 500 | Cr2O4 | 9.446 | 15 | −69.44684 |  | 0.5802 |
| VASP | r2scan+rvv10 (spin) | 600 | Cr2O4 | 9.347 | 24 | −69.55404 | 0.159 | 0.0104 |
| VASP | r2scan+rvv10 | 500 | Cr2O4 | 9.347 | 36 | −67.06453 |  | 0.4733 |
| VASP | r2scan+rvv10 (spin) | 500 | Cr2O4 | 9.347 | 36 | −69.50842 |  | 0.0402 |
| VASP | r2scan+rvv10 (spin) | 500 | Cr2O4 | 9.347 | 36 | −69.07031 |  | 0.0189 |
| VASP | r2scan+rvv10 (spin) | 500 | Cr4O8 | 9.347 | 27 | −138.33828 |  | 0.5509 |
| VASP | r2scan+rvv10 (spin) | 500 | Cr2O4 | 9.347 | 36 | −69.50250 |  | 0.0164 |
| VASP | r2scan+rvv10 (spin) | 500 | Cr4O8 | 9.347 | 28 | −138.38355 |  | 0.1858 |
| VASP | r2scan+rvv10 (spin) | 500 | Cr4O8 | 9.347 | 20 | −138.32255 |  | 0.5496 |
| VASP | r2scan+rvv10 (spin) | 500 | Cr2O4 | 10.667 | 33 | −68.79815 |  | 0.2760 |
| VASP | r2scan+rvv10 (spin) | 500 | Cr2O4 | 10.667 | 33 | −68.33418 |  | 0.6252 |
| VASP | r2scan+rvv10 (spin) | 500 | Cr4O8 | 10.667 | 18 | −136.88034 |  | 0.5672 |
| VASP | r2scan+rvv10 (spin) | 600 | Cr4O8 | 9.329 | 15 | −138.52762 | 0.014 | 0.0085 |
| VASP | r2scan+rvv10 (spin) | 600 | Cr2O4 | 9.347 | 90 | −69.55144 | 0.165 | 0.0389 |
| VASP | r2scan+rvv10 (spin) | 600 | Cr4O8 | 9.329 | 50 | −138.52613 | 0.019 | 0.0126 |
| VASP | r2scan+rvv10 (spin) | 500 | Pa2O5 | 13.580 | 10 | −209.53749 |  | 0.0322 |
| VASP | r2scan+rvv10 | 600 | Pa2O5 | 13.516 | 8 | −209.53889 | 0.076 | 0.0011 |
| VASP | r2scan+rvv10 | 600 | Pa2O5 | 13.516 | 35 | −209.53858 | 0.054 | 0.0018 |
| VASP | r2scan+rvv10 (spin) | 500 | Cr2Cu2O8 | 11.784 | 12 | −117.66604 |  | 0.3391 |
| VASP | r2scan+rvv10 (spin) | 600 | Cr2Cu2O8 | 11.363 | 18 | −117.73341 | −0.038 | 0.0253 |
| VASP | r2scan+rvv10 | 500 | Cr2Cu2O8 | 11.363 | 32 | −117.34736 |  | 0.2234 |
| VASP | r2scan+rvv10 (spin) | 500 | Cr2Cu2O8 | 11.363 | 32 | −117.71003 |  | 0.0407 |
| VASP | r2scan+rvv10 (spin) | 500 | Cr2Cu2O8 | 11.363 | 32 | −117.71237 |  | 0.3214 |
| VASP | r2scan+rvv10 (spin) | 500 | Cr2Cu2O8 | 11.363 | 32 | −117.71004 |  | 0.0414 |
| VASP | r2scan+rvv10 (spin) | 500 | Cr4Cu4O16 | 11.363 | 22 | −235.30460 |  | 0.0439 |
| VASP | r2scan+rvv10 (spin) | 500 | Cr2Cu2O8 | 12.967 | 24 | −116.40313 |  | 2.3623 |
| VASP | r2scan+rvv10 (spin) | 500 | Cr2Cu2O8 | 12.967 | 24 | −116.38294 |  | 2.1807 |
| VASP | r2scan+rvv10 (spin) | 500 | Cr2Cu2O8 | 12.967 | 24 | −116.40314 |  | 2.3635 |
| VASP | r2scan+rvv10 (spin) | 600 | Cr2Cu2O8 | 11.456 | 12 | −117.76574 | −0.054 | 0.0134 |
| VASP | r2scan+rvv10 (spin) | 600 | Cr2Cu2O8 | 11.456 | 32 | −117.76653 | −0.036 | 0.0131 |
| VASP | r2scan+rvv10 (spin) | 600 | Cu1Cr6Pa2O24 | 13.573 | 28 | −471.58047 | 0.210 | 0.0203 |
